# Local structure and the atoms' vibrations: Ga2Ir3Pb3O12, polymorph S10

The nominal charges in Ga2Ir3Pb3O12 are Ga +3, Ir +4, Pb +2 and O -2.

Local structure and the atoms' vibrations of polymorph S10: near contacts, from the learned potential's harmonic phonons
| Pair | Contacts in the primitive cell | Mean length (Å) | Static variance (Å²) | Thermal σ² at 20 K (Å²) | At 300 K | Range of lengths (Å) | Range of σ² at 300 K |
| --- | --- | --- | --- | --- | --- | --- | --- |
| Ga–O | 10 | 1.959 | 0.0138 | 0.0029 | 0.0048 | 1.852 to 2.175 | 0.0025 to 0.0105 |
| Ir–O | 18 | 2.008 | 0.0010 | 0.0021 | 0.0027 | 1.950 to 2.081 | 0.0022 to 0.0030 |
| Pb–O | 12 | 2.369 | 0.0120 | 0.0035 | 0.0086 | 2.196 to 2.555 | 0.0039 to 0.0158 |

The atoms' vibrations in S10, where β is the reduced partition function ratio for a nominal isotope one unit heavier than the element's mean mass
| Element | Kinetic energy at 300 K (meV) | Mean force constant (N/m) | 1000 ln β per mass unit at 300 K | At 600 K |
| --- | --- | --- | --- | --- |
| O | 54.52 | 222 | 35.83 | 9.68 |
| Ga | 43.59 | 283 | 2.63 | 0.69 |
| Ir | 42.70 | 636 | 0.79 | 0.21 |
| Pb | 39.58 | 135 | 0.15 | 0.04 |

Limits and warnings
The motion is harmonic, so the peaks are symmetric. These values have no error bar of their own.
The potential has no spins, so magnetic order, its heat capacity and its coupling to the lattice are left out.
No separate long-range electric term is added to the phonons, so the splitting of longitudinal from transverse optical modes is missing at Γ and rough near it.
Neutrons are strongly absorbed by natural Ir, and that absorption is left out.

Wall time and hardware
The phonons, the pair distributions and the neutron spectra together, in the learned potential, for S10 (20 atoms in the cell): 48 s on one H100 and 20 CPU cores, both shared with up to five other calculations.
